# Phonons of CaPo in DFT: CaSm5Po4P3

Calculated with VASP (r²SCAN+rVV10) and phonopy.

## The displacements

| Run | Atom | Displacement (Å) | Energy above the undisplaced cell (meV) | Restoring force over displacement (eV/Å²) | Electronic steps |
| --- | --- | --- | --- | --- | --- |
| 1 | Ca 1 | 0.0000 −0.0190 −0.0063 | 0.69 | 3.425 | 10 |
| 2 | Po 14 | 0.0000 −0.0190 −0.0063 | 0.82 | 4.109 | 10 |
| 3 | Ca 1 | −0.0000 0.0190 0.0063 | 0.69 | 3.424 | 10 |
| 4 | Po 14 | −0.0000 0.0190 0.0063 | 0.82 | 4.105 | 10 |

## The run that the report quotes

```
DAV:   4    -0.959079572361E+03   -0.36127E-03   -0.31816E-02  5024   0.708E-01    0.362E-01
DAV:   5    -0.959080132560E+03   -0.56020E-03   -0.25849E-03  4872   0.384E-01    0.790E-02
DAV:   6    -0.959080170609E+03   -0.38048E-04   -0.45331E-04  6008   0.938E-02    0.692E-02
DAV:   7    -0.959080171610E+03   -0.10019E-05   -0.42961E-05  4096   0.478E-02    0.343E-02
DAV:   8    -0.959080165143E+03    0.64679E-05   -0.31668E-05  4216   0.191E-02    0.164E-02
DAV:   9    -0.959080161700E+03    0.34429E-05   -0.33572E-06  3064   0.117E-02    0.204E-03
DAV:  10    -0.959080162063E+03   -0.36365E-06   -0.35562E-07  2400   0.719E-03
   1 F= -.95908016E+03 E0= -.95908016E+03  d E =-.509217-127
```

```
  FREE ENERGIE OF THE ION-ELECTRON SYSTEM (eV)
  ---------------------------------------------------
  free  energy   TOTEN  =      -959.08016206 eV

  energy  without entropy=     -959.08016206  energy(sigma->0) =     -959.08016206
 POSITION                                       TOTAL-FORCE (eV/Angst)
 -----------------------------------------------------------------------------------
     -0.00000     -6.49935     -9.74902         0.001779      0.000563      0.000217
     -0.00000     -3.24967     -6.49935        -0.000485      0.000226      0.000366
     -0.00000     -9.74902     -6.49935         0.000052     -0.001686     -0.007933
      0.00000     -6.49935     -3.24967        -0.000086     -0.022051     -0.000824
      6.49935     -6.49935     -9.74902        -0.000102     -0.024307     -0.000705
      3.24967     -6.49935     -6.49935         0.000771     -0.000570     -0.001448
      3.24967     -3.24967     -3.24967        -0.000421      0.000976      0.000864
      3.24967     -9.74902     -3.24967        -0.001087     -0.002498     -0.000459
      6.49935     -6.49935     -3.24967         0.001773      0.000656      0.000114
      3.24967     -3.24967     -9.74902        -0.000983     -0.002416     -0.000469
      3.24967     -9.74902     -9.74902        -0.000582      0.001186      0.000822
      6.49935     -3.24967     -6.49935         0.000087     -0.001772     -0.007859
      6.49935     -9.74902     -6.49935        -0.000680      0.000107      0.000378
      0.00000     -0.01897     -0.00632         0.000488      0.078172      0.025381
      6.49935     -9.74902     -9.74902         0.000192     -0.006821     -0.004345
      6.49935     -6.49935     -6.49935        -0.000327     -0.001873      0.002334
      6.49935     -3.24967     -3.24967        -0.001599      0.000345     -0.000795
      6.49935     -9.74902     -3.24967         0.004439     -0.002844      0.000274
      0.00000     -9.74902     -9.74902        -0.001032     -0.000041     -0.002582
      0.00000     -6.49935     -6.49935        -0.000414     -0.001754      0.002991
      0.00000     -3.24967     -3.24967         0.000085     -0.005438     -0.004748
      3.24967     -9.74902     -6.49935         0.001012      0.000395     -0.000851
      3.24967     -6.49935     -3.24967        -0.003713     -0.003286     -0.000087
     -0.00000     -3.24967     -9.74902         0.002930     -0.002981      0.000079
      3.24967     -6.49935     -9.74902        -0.003723     -0.002681     -0.000057
      3.24967     -3.24967     -6.49935         0.001623      0.000393     -0.000658
 -----------------------------------------------------------------------------------
    total drift:                                0.000381     -0.000224     -0.000216
```

## Frequencies at the wave vectors that the supercell holds, in THz

(−0.231, −0.308, 0.154): 1.36 1.68 2.24 4.36 4.56 5.09

(0.385, −0.154, 0.077): 1.65 2.05 2.39 4.13 4.52 5.61

Further known sources of error: the phonons' missing dipole–dipole term.
